# Thermoelectric transport: VCo5F20, polymorph S3

The nominal charges in VCo5F20 are V +5, Co +3 and F -1.

Seebeck coefficient from the bands alone at 300 K, by net doping, for S3 with a gap of 1.56 eV, in μV/K (VASP, r²SCAN+U without spin–orbit coupling; BoltzTraP2; ± is the largest change with a tenth of the k-points left out)
| State | Carriers | 10¹⁸ per cm³ | 10¹⁹ | 10²⁰ | 10¹⁹, with the rate following the density of states |
| --- | --- | --- | --- | --- | --- |
| S3 | holes (too heavy for band transport) | +684 | +486 ± 1 | +289 | +440 |
| S3 | electrons (too heavy for band transport) | −552 | −354 ± 5 | −160 | −338 |

These Seebeck coefficients rest on the first bands, whose run ended with a large residual in its density, so they're less sure than their bars.

Spins
U − J is 3.3 eV on Co d, as fixed by matching HSE06's moment in this compound. In the run that relaxed it, with no Hubbard term, the cell was a metal. The moments were started parallel, which needn't be the lowest order, with a net 40 μB, and the cell ended with 40.0. That state is kept at every temperature. That parts the two spins' edges by 34 meV for holes and 1094 meV for electrons. Once heat disorders the moments both spins would count alike, which can double a band's effective density of states and add up to (k/e) ln 2 to the size of its Seebeck coefficient.

No power factor or zT
Neither is given for holes and electrons, since their scattering wasn't calculated.
